# A search for the first reaction for S1: Dy3V3Pb2F32

Its self-consistent runs, the preliminary ones and those for corrections included. Energies and band edges depend on the cutoff and k-points, and different programs and functionals share no zero
| Program | Functional | Cutoff (eV) | Cell | Å³/atom | k-points | Energy (eV) | Pressure (GPa) | Largest force (eV/Å) |
| --- | --- | --- | --- | --- | --- | --- | --- | --- |
| VASP | r2scan+rvv10 (spin) | 500 | F8Pb2 | 13.350 | 9 | −154.47649 |  | 0.0900 |
| VASP | r2scan+rvv10 | 600 | F8Pb2 | 12.942 | 6 | −154.46395 | −0.072 | 0.0076 |
| VASP | r2scan+rvv10 | 600 | F8Pb2 | 12.942 | 27 | −154.46592 | −0.017 | 0.0076 |
| VASP | r2scan+rvv10 (spin) | 500 | V8F40 | 13.393 | 5 | −380.37591 |  | 0.5045 |
| VASP | r2scan+rvv10 | 600 | V8F40 | 12.901 | 4 | −380.45039 | 0.049 | 0.0043 |
| VASP | r2scan+rvv10 | 600 | V8F40 | 12.901 | 15 | −380.45303 | 0.017 | 0.0050 |
| VASP | r2scan+rvv10 (spin) | 500 | Pb1F4 | 15.492 | 12 | −77.02953 |  | 0.0614 |
| VASP | r2scan+rvv10 | 600 | Pb1F4 | 14.198 | 9 | −77.06772 | −0.018 | 0.0001 |
| VASP | r2scan+rvv10 | 600 | Pb1F4 | 14.158 | 12 | −77.06803 | −0.025 | 0.0005 |
| VASP | r2scan+rvv10 | 600 | Pb1F4 | 14.158 | 40 | −77.06818 | 0.029 | 0.0003 |
| VASP | r2scan+rvv10 (spin) | 500 | O4F2 | 14.758 | 31 | −28.83843 |  | 0.2296 |
| VASP | r2scan+rvv10 | 600 | O4F2 | 12.357 | 26 | −28.93046 | −0.022 | 0.0283 |
| VASP | r2scan+rvv10 | 600 | O4F2 | 12.371 | 31 | −28.93086 | −0.003 | 0.0221 |
| VASP | r2scan+rvv10 | 600 | O4F2 | 12.371 | 158 | −28.93089 | −0.056 | 0.0213 |
| VASP | r2scan+rvv10 (spin) | 500 | Pb4F12 | 14.247 | 9 | −293.42128 |  | 0.0637 |
| VASP | r2scan+rvv10 | 600 | Pb4F12 | 13.665 | 8 | −293.44096 | −0.046 | 0.0074 |
| VASP | r2scan+rvv10 | 600 | Pb4F12 | 13.665 | 30 | −293.44634 | −0.137 | 0.0089 |
| VASP | r2scan+rvv10 (spin, 4f in the core) | 500 | Dy4Pb4F28 | 15.557 | 6 | −542.13805 |  | 0.1907 |
| VASP | r2scan+rvv10 (4f in the core) | 600 | Dy4Pb4F28 | 14.802 | 4 | −542.18633 | 0.037 | 0.0232 |
| VASP | r2scan+rvv10 (4f in the core) | 600 | Dy4Pb4F28 | 14.802 | 14 | −542.18651 | −0.007 | 0.0243 |
